# Phonons of Au in DFT: K3RbV8Ag3AuO24

Calculated with VASP (r²SCAN+rVV10) and phonopy.

## The displacements

| Run | Atom | Displacement (Å) | Energy above the undisplaced cell (meV) | Restoring force over displacement (eV/Å²) | Electronic steps |
| --- | --- | --- | --- | --- | --- |
| 1 | Au 1 | −0.0047 −0.0189 −0.0047 | 1.23 | 6.080 | 9 |
| 2 | Au 1 | 0.0047 0.0189 0.0047 | 1.23 | 6.103 | 9 |

## The run that the report quotes

```
DAV:   3    -0.133454559903E+04   -0.18280E-01   -0.39256E-01 22796   0.296E+00    0.123E+00
DAV:   4    -0.133452301640E+04    0.22583E-01   -0.93340E-02 22792   0.198E+00    0.185E-01
DAV:   5    -0.133452383312E+04   -0.81672E-03   -0.37565E-03 22934   0.471E-01    0.103E-01
DAV:   6    -0.133452396319E+04   -0.13007E-03   -0.23660E-04 24232   0.104E-01    0.297E-02
DAV:   7    -0.133452399073E+04   -0.27538E-04   -0.19019E-05 19968   0.285E-02    0.104E-02
DAV:   8    -0.133452399487E+04   -0.41379E-05   -0.12908E-06  8888   0.113E-02    0.751E-03
DAV:   9    -0.133452399512E+04   -0.25640E-06   -0.10597E-06  8120   0.749E-03
   1 F= -.13345240E+04 E0= -.13345023E+04  d E =-.434809E-01
```

```
  FREE ENERGIE OF THE ION-ELECTRON SYSTEM (eV)
  ---------------------------------------------------
  free  energy   TOTEN  =     -1334.52399512 eV

  energy  without entropy=    -1334.48051421  energy(sigma->0) =    -1334.50225467
 POSITION                                       TOTAL-FORCE (eV/Angst)
 -----------------------------------------------------------------------------------
     -6.14942      0.01886      0.00471        -0.027092     -0.115928     -0.027092
     -6.15414      2.05138      2.05138        -0.001949      0.023516      0.027302
     -2.05138    -10.25690      2.05138         0.000036     -0.000800     -0.001634
     -2.05138     -8.20552      4.10276        -0.000064      0.001438     -0.000064
     -2.05138      0.00000      0.00000         0.000388     -0.000865     -0.000008
     -4.10276      0.00000      2.05138         0.009497     -0.007897      0.009497
     -6.15414     -6.15414      2.05138        -0.000031     -0.001205      0.000853
     -6.15414     -4.10276      4.10276        -0.000959      0.011930     -0.017645
     -6.15414      4.10276      0.00000         0.000216      0.005241      0.000216
     -2.05138     -8.20552     -0.00000         0.024798      0.021928     -0.001488
     -4.10276     -8.20552      2.05138        -0.000702      0.000504     -0.000702
     -4.10276     -6.15414      4.10276        -0.000455     -0.006734     -0.000649
     -4.10276      2.05138      0.00000         0.027302      0.023516     -0.001949
     -6.15414     -4.10276     -0.00000         0.000086      0.005245      0.000086
     -6.15414     -2.05138      2.05138        -0.000681      0.011644     -0.016443
     -4.10276     -6.15414     -0.00000         0.000853     -0.001205     -0.000031
     -4.10276     -4.10276      2.05138        -0.000163      0.000977     -0.000163
     -4.10276     -2.05138      4.10276         0.000507     -0.000864     -0.001996
     -2.05138     -6.15414      2.05138        -0.000649     -0.006734     -0.000455
     -2.05138     -4.10276      4.10276        -0.000848      0.000618     -0.000848
     -4.10276    -10.25690      4.10276        -0.001634     -0.000800      0.000036
     -6.15414      0.00000      4.10276        -0.000008     -0.000865      0.000388
     -2.05138    -12.30827      4.10276         0.009123     -0.007299      0.009123
     -2.05138     -4.10276     -0.00000        -0.017645      0.011930     -0.000959
     -6.15414     -8.20552      4.10276        -0.001488      0.021928      0.024798
     -4.10276     -2.05138     -0.00000        -0.016443      0.011644     -0.000681
     -2.05138     -2.05138      2.05138        -0.001996     -0.000864      0.000507
 -----------------------------------------------------------------------------------
    total drift:                                0.000387      0.000217      0.000387
```

## Frequencies at the wave vectors that the supercell holds, in THz

(0.333, 0.333, 0.333): 1.43 1.43 3.74

(−0.444, −0.111, −0.111): 1.51 1.83 4.00

(0.111, −0.222, −0.222): 1.73 1.73 3.52

(0.000, 0.333, −0.333): 2.00 3.40 3.49

(0.444, −0.222, 0.444): 2.21 2.90 3.95

Further known sources of error: the electrons' incomplete convergence; the form of the fit or interpolation.
